# Charges and bonding: K6Rb6Tl6Hg7Au7F32, polymorph F1 (part 1 of 2)

The nominal charges in K6Rb6Tl6Hg7Au7F32 are K +1, Rb +1, Tl +1, Hg +1, Au +1 and F -1.

Values are for ordering F1-27 (P1) alone. It stands for 94% of this polymorph's weight at 300 K, which includes any orderings that have no DFT of their own.

Bader's analysis divides space at the surfaces across which the electron density has no gradient, so that each nucleus has a basin. The basins were found in the density of all electrons, rebuilt from the projector-augmented waves, with the weights of Yu and Trinkle in critic2. The smooth valence density was then added up in them, since a grid can't resolve the cusps at the nuclei.

The cell has 64 atoms, and these vectors in Å, which fix the axes x, y and z and all fractional coordinates: a₁ = (6.9134, 0.0010, -0.0028); a₂ = (0.8841, 11.1707, 0.0137); a₃ = (2.9203, 5.2241, 15.5829). The density is that of r²SCAN+rVV10 in VASP at 600 eV, on a 5×3×2 mesh of k-points, and is tabulated on a grid of 100×162×240 points.

```
       N       E                     dE             d eps       ncg     rms          rms(c)
DAV:   1    -0.143523763735E+04   -0.14352E+04   -0.51685E+02 23670   0.141E+02    0.748E+01
DAV:   2    -0.138820550709E+04    0.47032E+02   -0.48895E+02 25170   0.998E+01    0.971E+01
DAV:   3    -0.137846026655E+04    0.97452E+01   -0.67650E+01 24495   0.307E+01    0.241E+01
DAV:   4    -0.136415093776E+04    0.14309E+02   -0.20989E+01 24840   0.298E+01    0.296E+01
DAV:   5    -0.136277685811E+04    0.13741E+01   -0.87627E+00 24990   0.155E+01    0.255E+01
DAV:   6    -0.136287223669E+04   -0.95379E-01   -0.15780E+00 24285   0.572E+00    0.163E+01
DAV:   7    -0.136267677052E+04    0.19547E+00   -0.23541E-01 25050   0.319E+00    0.983E+00
DAV:   8    -0.136259327817E+04    0.83492E-01   -0.25307E-01 25740   0.285E+00    0.458E+00
DAV:   9    -0.136260308264E+04   -0.98045E-02   -0.87798E-02 24585   0.117E+00    0.373E+00
DAV:  10    -0.136260026748E+04    0.28152E-02   -0.91017E-03 25305   0.625E-01    0.327E+00
DAV:  11    -0.136259236061E+04    0.79069E-02   -0.12242E-02 24840   0.895E-01    0.845E-01
DAV:  12    -0.136259060565E+04    0.17550E-02   -0.11016E-02 25380   0.720E-01    0.503E-01
DAV:  13    -0.136259083647E+04   -0.23082E-03   -0.40782E-03 25245   0.204E-01    0.380E-01
DAV:  14    -0.136259080166E+04    0.34814E-04   -0.41835E-04 25290   0.971E-02    0.238E-01
DAV:  15    -0.136259076525E+04    0.36407E-04   -0.98687E-05 17805   0.585E-02    0.148E-01
DAV:  16    -0.136259070598E+04    0.59274E-04   -0.10246E-04 15900   0.780E-02    0.621E-02
DAV:  17    -0.136259069788E+04    0.80998E-05   -0.21863E-04 19380   0.729E-02    0.102E-01
DAV:  18    -0.136259070241E+04   -0.45313E-05   -0.51588E-05 12270   0.350E-02
   1 F= -.13625907E+04 E0= -.13625799E+04  d E =-.216153E-01
```

This is critic2's table, with the atoms in order of atomic number. Volumes are in bohr³, each of 0.14818 Å³. The last column has the valence electrons in each basin, and the columns cp, ncp and mult, which label the sites, aren't used. Nor are Pop and Lap, the sums of the whole density and its Laplacian, which the cusps spoil.

```
* Integrated atomic properties
# Integrable properties 1 to 4
# Id   cp   ncp   Name  Z   mult     Volume            Pop             Lap          electrons
  1    1    1      F    9   --   9.57976361E+01  1.00185350E+01 -2.83915988E+00  7.74669872E+00
  2    2    2      F    9   --   1.15116129E+02  9.73225773E+00  1.83410097E-02  7.75939297E+00
  3    3    3      F    9   --   1.05159993E+02  9.85249393E+00  7.55563650E-01  7.75826811E+00
  4    4    4      F    9   --   1.26359660E+02  9.67237077E+00 -1.48473116E+00  7.73997092E+00
  5    5    5      F    9   --   1.03272012E+02  9.74162443E+00 -1.48560984E-01  7.74527762E+00
  6    6    6      F    9   --   1.16010423E+02  9.72635572E+00 -1.67652593E+00  7.76696701E+00
  7    7    7      F    9   --   1.00249994E+02  9.66744046E+00  3.21307342E-01  7.73445345E+00
  8    8    8      F    9   --   9.70306838E+01  9.73741598E+00 -5.28908906E-02  7.72872932E+00
  9    9    9      F    9   --   1.14217576E+02  9.76993604E+00 -3.07353140E-01  7.77279090E+00
  10   10   10     F    9   --   9.88599395E+01  9.76382160E+00  4.78840189E-01  7.74170038E+00
  11   11   11     F    9   --   1.10206675E+02  9.69815100E+00 -1.15935894E-01  7.75093665E+00
  12   12   12     F    9   --   1.14916585E+02  9.72794690E+00  3.73643019E+00  7.73967320E+00
  13   13   13     F    9   --   9.03474380E+01  9.76202074E+00  3.47660625E+00  7.75100627E+00
  14   14   14     F    9   --   1.01350879E+02  9.71162471E+00  3.54806508E+00  7.75084958E+00
  15   15   15     F    9   --   1.26466537E+02  9.68055597E+00  1.65578724E+00  7.74191856E+00
  16   16   16     F    9   --   9.57695227E+01  9.67842216E+00 -1.63402696E+00  7.73645607E+00
  17   17   17     F    9   --   9.39188879E+01  9.69662105E+00  8.99503945E+00  7.75496645E+00
  18   18   18     F    9   --   9.55833398E+01  9.78839448E+00 -2.87180715E+00  7.75290532E+00
  19   19   19     F    9   --   1.14350959E+02  9.69210636E+00 -3.46344821E+00  7.75854327E+00
  20   20   20     F    9   --   1.21861640E+02  9.89667169E+00 -1.23790076E+00  7.76646624E+00
  21   21   21     F    9   --   1.10767036E+02  9.71139362E+00 -7.66422800E-01  7.76817616E+00
  22   22   22     F    9   --   1.17261425E+02  9.73701987E+00  2.91094420E+00  7.77583345E+00
  23   23   23     F    9   --   1.11868708E+02  9.80445995E+00 -1.25004728E+00  7.78576397E+00
  24   24   24     F    9   --   1.13972481E+02  9.75251487E+00 -2.53487678E-02  7.77826105E+00
  25   25   25     F    9   --   9.82485560E+01  9.70349590E+00 -5.85109256E-01  7.72281428E+00
  26   26   26     F    9   --   1.10581641E+02  9.74019566E+00 -2.56020654E-01  7.77193853E+00
  27   27   27     F    9   --   9.46533448E+01  9.78123008E+00  1.57121342E+00  7.73269243E+00
  28   28   28     F    9   --   1.15482338E+02  9.75009859E+00 -7.86906409E+00  7.75305420E+00
  29   29   29     F    9   --   1.20074801E+02  9.82322793E+00 -2.92437982E-01  7.76167924E+00
  30   30   30     F    9   --   1.12960043E+02  9.72891985E+00 -2.65462476E-01  7.76412721E+00
  31   31   31     F    9   --   1.09276992E+02  9.73395226E+00 -6.57966799E-01  7.77036725E+00
  32   32   32     F    9   --   1.04093267E+02  9.74477216E+00 -2.57483219E+00  7.73836492E+00
  33   33   33     K    19  --   1.33370656E+02  1.74644260E+01  1.57057152E-01  8.11687020E+00
  34   34   34     K    19  --   1.32978920E+02  1.75056863E+01  2.76406107E-01  8.11288736E+00
  35   35   35     K    19  --   1.34221641E+02  1.75951959E+01 -5.54520600E-01  8.11037024E+00
  36   36   36     K    19  --   1.24079877E+02  1.75082119E+01  2.19679557E+00  8.11498003E+00
  37   37   37     K    19  --   1.34789118E+02  1.80300629E+01  3.45069252E+00  8.10972387E+00
  38   38   38     K    19  --   1.29474510E+02  1.80997230E+01  2.36336500E-01  8.11165723E+00
  39   39   39     Rb   37  --   1.78895436E+02  3.81788749E+01 -6.01306960E-01  8.09616363E+00
  40   40   40     Rb   37  --   1.80941481E+02  3.52724779E+01 -1.77968115E-01  8.09724208E+00
  41   41   41     Rb   37  --   1.66483967E+02  3.47519243E+01  2.83102069E+00  8.10177347E+00
  42   42   42     Rb   37  --   1.67516610E+02  3.46228384E+01  1.42936269E+00  8.10180835E+00
  43   43   43     Rb   37  --   1.73013327E+02  3.46793609E+01 -5.55703426E-02  8.10107571E+00
  44   44   44     Rb   37  --   1.74924923E+02  4.23205589E+01 -4.00176648E-01  8.09977169E+00
  45   45   45     Au   79  --   1.43286588E+02  8.01217802E+01  1.20195263E+00  1.88134937E+01
  46   46   46     Au   79  --   1.72352644E+02  7.43532811E+01 -5.42087940E-02  1.90685751E+01
  47   47   47     Au   79  --   1.34386021E+02  7.64297760E+01 -6.57645846E-01  1.90667922E+01
  48   48   48     Au   79  --   1.37218703E+02  7.46140732E+01  4.72974065E+00  1.90346582E+01
  49   49   49     Au   79  --   1.41278282E+02  8.12214265E+01  4.47664986E+00  1.90355916E+01
  50   50   50     Au   79  --   1.52392793E+02  7.92063531E+01 -4.19915147E+00  1.90646763E+01
  51   51   51     Au   79  --   1.46927023E+02  7.92957941E+01 -3.50242590E+00  1.90564594E+01
  52   52   52     Hg   80  --   1.39212150E+02  7.30775761E+01  1.25386970E+00  1.91483763E+01
  53   53   53     Hg   80  --   1.54957724E+02  8.34228875E+01 -8.96851858E-01  1.92261819E+01
  54   54   54     Hg   80  --   1.30164573E+02  7.73685708E+01 -1.89400952E+00  1.92370709E+01
  55   55   55     Hg   80  --   1.43610199E+02  8.16071611E+01 -3.54577561E-01  1.92562466E+01
  56   56   56     Hg   80  --   1.47907342E+02  7.29911570E+01  4.36147941E-01  1.93147375E+01
  57   57   57     Hg   80  --   1.36201337E+02  7.38053203E+01  2.40235947E-01  1.92791695E+01
  58   58   58     Hg   80  --   1.26430381E+02  7.24725386E+01  2.22172698E+00  1.92345049E+01
  59   59   59     Tl   81  --   1.98933553E+02  7.33465549E+01 -1.43194599E+00  1.41340824E+01
  60   60   60     Tl   81  --   1.03434623E+02  7.72310504E+01  5.17415761E+00  1.31313795E+01
  61   61   61     Tl   81  --   1.03672595E+02  7.46529237E+01  2.28130794E-01  1.31175343E+01
  62   62   62     Tl   81  --   1.62087393E+02  7.96335267E+01 -1.22272045E+01  1.38851073E+01
  63   63   63     Tl   81  --   1.32087014E+02  7.83777870E+01  3.29112721E+00  1.38098006E+01
  64   64   64     Tl   81  --   1.24999006E+02  8.33365705E+01 -3.91693126E+00  1.36901915E+01
------------------------------------------------------------------------------------------------
  Sum                            8.11831755E+03  2.18462150E+03 -4.50359749E-11  6.94999998E+02
```

critic2 took 9.8 s, reading the grids included, with 16 threads (AMD EPYC).

The basins hold 695.001 of the cell's 695 valence electrons, and fill 1203.01 of its 1203.01 Å³. An atom's charge is the valence count that the calculation gives it, less the electrons N in its basin. Its radius is that of a sphere of the basin's volume.

| Site | Atoms | Fractional position | Valence | N | Charge (e) | Volume (Å³) | Radius (Å) |
| --- | --- | --- | --- | --- | --- | --- | --- |
| K1 | 1 | 0.315 0.498 0.868 | 9 | 8.117 | +0.883 | 19.76 | 1.68 |
| Rb1 | 1 | 0.402 0.338 0.630 | 9 | 8.096 | +0.904 | 26.51 | 1.85 |
| Rb2 | 1 | 0.899 0.728 0.728 | 9 | 8.097 | +0.903 | 26.81 | 1.86 |
| Rb3 | 1 | 0.917 0.762 0.958 | 9 | 8.102 | +0.898 | 24.67 | 1.81 |
| K2 | 1 | 0.416 0.162 0.923 | 9 | 8.113 | +0.887 | 19.71 | 1.68 |
| Rb4 | 1 | 0.103 0.081 0.593 | 9 | 8.102 | +0.898 | 24.82 | 1.81 |
| K3 | 1 | 0.625 0.714 0.408 | 9 | 8.110 | +0.890 | 19.89 | 1.68 |
| Rb5 | 1 | 0.099 0.854 0.465 | 9 | 8.101 | +0.899 | 25.64 | 1.83 |
| K4 | 1 | 0.354 0.826 0.039 | 9 | 8.115 | +0.885 | 18.39 | 1.64 |
| K5 | 1 | 0.890 0.381 0.795 | 9 | 8.110 | +0.890 | 19.97 | 1.68 |
| Rb6 | 1 | 0.369 0.890 0.809 | 9 | 8.100 | +0.900 | 25.92 | 1.84 |
| K6 | 1 | 0.611 0.988 0.543 | 9 | 8.112 | +0.888 | 19.19 | 1.66 |
| Tl1 | 1 | 0.954 0.509 0.557 | 15 | 14.134 | +0.866 | 29.48 | 1.92 |
| Tl2 | 1 | 0.444 0.655 0.645 | 15 | 13.131 | +1.869 | 15.33 | 1.54 |
| Tl3 | 1 | 0.785 0.066 0.780 | 15 | 13.117 | +1.883 | 15.36 | 1.54 |
| Tl4 | 1 | 0.133 0.680 0.270 | 15 | 13.885 | +1.115 | 24.02 | 1.79 |
| Tl5 | 1 | 0.831 0.398 0.008 | 15 | 13.810 | +1.190 | 19.57 | 1.67 |
| Tl6 | 1 | 0.778 0.310 0.445 | 15 | 13.690 | +1.310 | 18.52 | 1.64 |
| Hg1 | 1 | 0.727 0.923 0.161 | 20 | 19.148 | +0.852 | 20.63 | 1.70 |
| Hg2 | 1 | 0.920 0.087 0.011 | 20 | 19.226 | +0.774 | 22.96 | 1.76 |
| Hg3 | 1 | 0.302 0.274 0.386 | 20 | 19.237 | +0.763 | 19.29 | 1.66 |
| Hg4 | 1 | 0.238 0.060 0.184 | 20 | 19.256 | +0.744 | 21.28 | 1.72 |
| Hg5 | 1 | 0.335 0.498 0.074 | 20 | 19.315 | +0.685 | 21.92 | 1.74 |
| Hg6 | 1 | 0.768 0.577 0.181 | 20 | 19.279 | +0.721 | 20.18 | 1.69 |
| Hg7 | 1 | 0.575 0.066 0.311 | 20 | 19.235 | +0.765 | 18.73 | 1.65 |
| Au1 | 1 | 0.003 0.143 0.300 | 19 | 18.814 | +0.186 | 21.23 | 1.72 |
| Au2 | 1 | 0.397 0.500 0.248 | 19 | 19.069 | -0.069 | 25.54 | 1.83 |
| Au3 | 1 | 0.686 0.319 0.279 | 19 | 19.067 | -0.067 | 19.91 | 1.68 |
| Au4 | 1 | 0.388 0.269 0.206 | 19 | 19.035 | -0.035 | 20.33 | 1.69 |
| Au5 | 1 | 0.027 0.413 0.288 | 19 | 19.036 | -0.036 | 20.94 | 1.71 |
| Au6 | 1 | 0.051 0.327 0.136 | 19 | 19.065 | -0.065 | 22.58 | 1.75 |
| Au7 | 1 | 0.773 0.166 0.147 | 19 | 19.056 | -0.056 | 21.77 | 1.73 |
| F1 | 1 | 0.459 0.223 0.500 | 7 | 7.747 | -0.747 | 14.20 | 1.50 |
| F2 | 1 | 0.302 0.656 0.956 | 7 | 7.759 | -0.759 | 17.06 | 1.60 |
| F3 | 1 | 0.008 0.919 0.783 | 7 | 7.758 | -0.758 | 15.58 | 1.55 |
| F4 | 1 | 0.503 0.158 0.768 | 7 | 7.740 | -0.740 | 18.72 | 1.65 |
| F5 | 1 | 0.429 0.028 0.076 | 7 | 7.745 | -0.745 | 15.30 | 1.54 |
| F6 | 1 | 0.933 0.550 0.889 | 7 | 7.767 | -0.767 | 17.19 | 1.60 |
| F7 | 1 | 0.754 0.214 0.580 | 7 | 7.734 | -0.734 | 14.86 | 1.52 |
| F8 | 1 | 0.661 0.774 0.108 | 7 | 7.729 | -0.729 | 14.38 | 1.51 |
| F9 | 1 | 0.012 0.674 0.405 | 7 | 7.773 | -0.773 | 16.93 | 1.59 |
| F10 | 1 | 0.652 0.570 0.041 | 7 | 7.742 | -0.742 | 14.65 | 1.52 |
| F11 | 1 | 0.446 0.895 0.281 | 7 | 7.751 | -0.751 | 16.33 | 1.57 |
| F12 | 1 | 0.340 0.640 0.535 | 7 | 7.740 | -0.740 | 17.03 | 1.60 |
| F13 | 1 | 0.937 0.106 0.445 | 7 | 7.751 | -0.751 | 13.39 | 1.47 |
| F14 | 1 | 0.083 0.341 0.485 | 7 | 7.751 | -0.751 | 15.02 | 1.53 |
| F15 | 1 | 0.005 0.207 0.713 | 7 | 7.742 | -0.742 | 18.74 | 1.65 |
| F16 | 1 | 0.795 0.154 0.882 | 7 | 7.737 | -0.737 | 14.19 | 1.50 |
| F17 | 1 | 0.064 0.658 0.117 | 7 | 7.755 | -0.755 | 13.92 | 1.49 |
| F18 | 1 | 0.349 0.047 0.433 | 7 | 7.753 | -0.753 | 14.16 | 1.50 |
| F19 | 1 | 0.135 0.986 0.943 | 7 | 7.758 | -0.758 | 16.95 | 1.59 |
| F20 | 1 | 0.601 0.370 0.941 | 7 | 7.766 | -0.766 | 18.06 | 1.63 |
| F21 | 1 | 0.724 0.743 0.574 | 7 | 7.768 | -0.768 | 16.41 | 1.58 |
| F22 | 1 | 0.277 0.836 0.621 | 7 | 7.776 | -0.776 | 17.38 | 1.61 |
| F23 | 1 | 0.080 0.285 0.932 | 7 | 7.786 | -0.786 | 16.58 | 1.58 |
| F24 | 1 | 0.192 0.536 0.719 | 7 | 7.778 | -0.778 | 16.89 | 1.59 |
| F25 | 1 | 0.120 0.879 0.182 | 7 | 7.723 | -0.723 | 14.56 | 1.51 |
| F26 | 1 | 0.627 0.932 0.898 | 7 | 7.772 | -0.772 | 16.39 | 1.58 |
| F27 | 1 | 0.808 0.729 0.259 | 7 | 7.733 | -0.733 | 14.03 | 1.50 |
| F28 | 1 | 0.500 0.688 0.759 | 7 | 7.753 | -0.753 | 17.11 | 1.60 |
| F29 | 1 | 0.622 0.483 0.691 | 7 | 7.762 | -0.762 | 17.79 | 1.62 |
| F30 | 1 | 0.677 0.478 0.488 | 7 | 7.764 | -0.764 | 16.74 | 1.59 |
| F31 | 1 | 0.712 0.967 0.693 | 7 | 7.770 | -0.770 | 16.19 | 1.57 |
| F32 | 1 | 0.749 0.929 0.396 | 7 | 7.738 | -0.738 | 15.42 | 1.54 |

For an error bar the charges were found again in r²SCAN with lighter settings: 500 eV, a 4×2×2 mesh, a grid of 90×144×200 points and no rVV10.

```
* Integrated atomic properties
# Integrable properties 1 to 4
# Id   cp   ncp   Name  Z   mult     Volume            Pop             Lap          electrons
  1    1    1      F    9   --   9.58684870E+01  9.87405054E+00  3.78335600E+00  7.74778972E+00
  2    2    2      F    9   --   1.15247290E+02  9.69085214E+00  2.77769260E+00  7.76065926E+00
  3    3    3      F    9   --   1.05041155E+02  9.69172484E+00  4.63374923E+00  7.75855698E+00
  4    4    4      F    9   --   1.25946679E+02  9.66007601E+00  3.19937671E-01  7.73990860E+00
  5    5    5      F    9   --   1.03110599E+02  9.82325911E+00  9.45713700E-01  7.74554521E+00
  6    6    6      F    9   --   1.15818404E+02  1.01065754E+01  4.78999990E+00  7.76734104E+00
  7    7    7      F    9   --   1.00028486E+02  9.93544890E+00 -4.80881271E-01  7.73304973E+00
  8    8    8      F    9   --   9.69956872E+01  9.59873222E+00 -1.42316084E+00  7.73022857E+00
  9    9    9      F    9   --   1.13821164E+02  1.01571029E+01  7.50876359E-01  7.77267566E+00
  10   10   10     F    9   --   9.89718078E+01  9.78122768E+00  1.08546443E+01  7.74403426E+00
  11   11   11     F    9   --   1.10346113E+02  9.81069222E+00  1.26409303E-01  7.75332139E+00
  12   12   12     F    9   --   1.15136108E+02  9.73306761E+00 -1.30110828E+01  7.73934666E+00
  13   13   13     F    9   --   9.02321550E+01  9.74620579E+00 -5.04720315E-01  7.75095231E+00
  14   14   14     F    9   --   1.01386917E+02  9.76765734E+00  2.79821101E+00  7.75236897E+00
  15   15   15     F    9   --   1.26551998E+02  9.63497061E+00 -1.27439541E+00  7.74242043E+00
  16   16   16     F    9   --   9.55454255E+01  9.65278625E+00  1.40069797E+00  7.73638179E+00
  17   17   17     F    9   --   9.37174940E+01  9.69972365E+00  1.38655863E+01  7.75438022E+00
  18   18   18     F    9   --   9.55378397E+01  9.67076006E+00  2.34715629E-02  7.75466444E+00
  19   19   19     F    9   --   1.14526323E+02  9.76791388E+00  1.79718721E-01  7.75978374E+00
  20   20   20     F    9   --   1.21918275E+02  9.77172656E+00  1.60080302E-02  7.76836866E+00
  21   21   21     F    9   --   1.10679762E+02  1.00506787E+01 -4.49361252E-01  7.76845142E+00
  22   22   22     F    9   --   1.17375413E+02  9.78778263E+00 -7.07944759E+00  7.77679918E+00
  23   23   23     F    9   --   1.11871854E+02  9.74731829E+00  5.18064631E-01  7.78707198E+00
  24   24   24     F    9   --   1.14051718E+02  9.85674223E+00  2.93269376E-01  7.77861564E+00
  25   25   25     F    9   --   9.84626909E+01  9.66680190E+00 -1.79170117E+00  7.72550312E+00
  26   26   26     F    9   --   1.10395732E+02  9.67568055E+00  1.95171140E+00  7.77147501E+00
  27   27   27     F    9   --   9.44338632E+01  9.77446073E+00 -4.39057295E-01  7.73411991E+00
  28   28   28     F    9   --   1.15053699E+02  1.00428850E+01 -3.22290126E+00  7.75162937E+00
  29   29   29     F    9   --   1.20156282E+02  9.77355284E+00  2.39008651E+00  7.76218453E+00
  30   30   30     F    9   --   1.12895546E+02  9.71366732E+00 -9.72713785E-01  7.76472668E+00
  31   31   31     F    9   --   1.09057407E+02  9.83755710E+00 -1.31870100E+00  7.76973743E+00
  32   32   32     F    9   --   1.03981801E+02  9.71778574E+00  2.01759200E+00  7.73992139E+00
  33   33   33     K    19  --   1.33442963E+02  1.72390595E+01 -1.02383845E+00  8.11733175E+00
  34   34   34     K    19  --   1.33269815E+02  1.74539690E+01  8.59953295E-02  8.11328018E+00
  35   35   35     K    19  --   1.34323240E+02  1.75373511E+01 -2.11021931E+00  8.11105523E+00
  36   36   36     K    19  --   1.24144265E+02  1.93043880E+01 -1.26839450E+00  8.11534387E+00
  37   37   37     K    19  --   1.34806771E+02  2.06796036E+01 -5.14693453E+00  8.10983142E+00
  38   38   38     K    19  --   1.29593660E+02  1.82558014E+01  1.85886420E+00  8.11217763E+00
  39   39   39     Rb   37  --   1.79288714E+02  3.61023988E+01 -6.99940191E-01  8.09592378E+00
  40   40   40     Rb   37  --   1.81063162E+02  3.45953431E+01 -1.66147413E+00  8.09782296E+00
  41   41   41     Rb   37  --   1.66720483E+02  3.44349623E+01 -3.05190237E-01  8.10235744E+00
  42   42   42     Rb   37  --   1.67534072E+02  3.44478177E+01 -3.09537467E+00  8.10174864E+00
  43   43   43     Rb   37  --   1.73307379E+02  5.01694026E+01  2.17467819E+00  8.10169631E+00
  44   44   44     Rb   37  --   1.75007270E+02  3.81652072E+01  3.40228595E+00  8.09952089E+00
  45   45   45     Au   79  --   1.43149627E+02  7.37953705E+01  5.93704474E+00  1.88138112E+01
  46   46   46     Au   79  --   1.72766867E+02  7.37383662E+01  1.08244863E+00  1.90703245E+01
  47   47   47     Au   79  --   1.34708713E+02  8.72931683E+01  3.18022725E+00  1.90689956E+01
  48   48   48     Au   79  --   1.37627779E+02  8.98099020E+01  2.82054738E+00  1.90353509E+01
  49   49   49     Au   79  --   1.41381169E+02  7.19939839E+01  8.27329819E+00  1.90361454E+01
  50   50   50     Au   79  --   1.52399625E+02  7.73822551E+01  2.46322186E+00  1.90643625E+01
  51   51   51     Au   79  --   1.46916427E+02  7.43825308E+01 -2.86089897E+00  1.90556002E+01
  52   52   52     Hg   80  --   1.39546849E+02  7.51345436E+01  2.68001329E+00  1.91485180E+01
  53   53   53     Hg   80  --   1.54426544E+02  7.55483775E+01 -1.19040706E+00  1.92208097E+01
  54   54   54     Hg   80  --   1.29813400E+02  7.32831445E+01  1.67037916E-01  1.92331036E+01
  55   55   55     Hg   80  --   1.43934295E+02  7.32568178E+01  3.33955488E+00  1.92553830E+01
  56   56   56     Hg   80  --   1.47775740E+02  7.81833722E+01 -1.24752850E+01  1.93169532E+01
  57   57   57     Hg   80  --   1.36425852E+02  8.60462950E+01 -6.14509641E+00  1.92744343E+01
  58   58   58     Hg   80  --   1.26304822E+02  7.30869637E+01 -4.08752886E+00  1.92335132E+01
  59   59   59     Tl   81  --   1.98757083E+02  7.33973759E+01  8.68476399E-01  1.41339490E+01
  60   60   60     Tl   81  --   1.03577156E+02  8.41484728E+01  9.01897688E+00  1.31289791E+01
  61   61   61     Tl   81  --   1.03736591E+02  7.27935529E+01 -1.35310548E+00  1.31155700E+01
  62   62   62     Tl   81  --   1.62045767E+02  1.06604899E+02 -3.03455213E+01  1.38852156E+01
  63   63   63     Tl   81  --   1.31840051E+02  7.37332669E+01  1.36268096E+00  1.38084217E+01
  64   64   64     Tl   81  --   1.24517224E+02  8.11624595E+01  2.58518451E+00  1.36804664E+01
------------------------------------------------------------------------------------------------
  Sum                            8.11831755E+03  2.22637989E+03 -3.16617843E-11  6.95000010E+02
```

critic2 took 12.4 s, reading the grids included, with 16 threads (AMD EPYC).

The error bar is the size of the change in each element's mean. It covers the settings, but neither the functional nor the choice of how to divide space.

| Element | First run (e) | Lighter settings (e) | ± |
| --- | --- | --- | --- |
| Rb | +0.900 | +0.900 | 0.000 |
| K | +0.887 | +0.887 | 0.000 |
| Tl | +1.372 | +1.375 | 0.003 |
| Hg | +0.758 | +0.760 | 0.002 |
| Au | -0.020 | -0.021 | 0.001 |
| F | -0.754 | -0.754 | 0.001 |

Hirshfeld's rule divides space otherwise. It shares the density at each point among the atoms in proportion to their free, neutral densities, and usually gives smaller charges. Here it was applied to the smooth valence density of the first run.

```
* Integrated atomic properties
# Integrable properties 1 to 4
# Id   cp   ncp   Name  Z   mult     Volume            Pop             Lap          electrons
  1    1    1      F    9   --   6.47467145E+01  9.56173355E+00 -1.91681050E+00  7.28829867E+00
  2    2    2      F    9   --   7.27793427E+01  9.29196567E+00 -1.80572188E+00  7.31883276E+00
  3    3    3      F    9   --   6.81167331E+01  9.38820874E+00 -1.95932582E+00  7.29059892E+00
  4    4    4      F    9   --   7.37362546E+01  9.21668641E+00 -1.87931135E+00  7.28079375E+00
  5    5    5      F    9   --   7.01491573E+01  9.32629441E+00 -1.70046063E+00  7.32948812E+00
  6    6    6      F    9   --   7.18938028E+01  9.26398002E+00 -1.90301403E+00  7.30194491E+00
  7    7    7      F    9   --   6.86525330E+01  9.22967435E+00 -1.81763313E+00  7.29333664E+00
  8    8    8      F    9   --   6.65457769E+01  9.30364769E+00 -1.80198011E+00  7.29439754E+00
  9    9    9      F    9   --   7.10620383E+01  9.31661931E+00 -1.86241479E+00  7.31662833E+00
  10   10   10     F    9   --   6.59150028E+01  9.31263443E+00 -1.87355718E+00  7.28891929E+00
  11   11   11     F    9   --   7.22167445E+01  9.27002636E+00 -1.71696768E+00  7.32259859E+00
  12   12   12     F    9   --   7.24139645E+01  9.27270991E+00 -1.85945144E+00  7.28116374E+00
  13   13   13     F    9   --   6.39982547E+01  9.31695785E+00 -1.86145419E+00  7.30463349E+00
  14   14   14     F    9   --   6.62730087E+01  9.24803391E+00 -1.92067500E+00  7.28526441E+00
  15   15   15     F    9   --   7.56299242E+01  9.22853324E+00 -1.83871176E+00  7.28672589E+00
  16   16   16     F    9   --   6.44109772E+01  9.21916400E+00 -1.91834842E+00  7.27468688E+00
  17   17   17     F    9   --   6.61852597E+01  9.26575203E+00 -1.78596681E+00  7.32352220E+00
  18   18   18     F    9   --   6.62920320E+01  9.35119044E+00 -1.81922308E+00  7.31533172E+00
  19   19   19     F    9   --   7.28177178E+01  9.24607252E+00 -1.82027585E+00  7.31209731E+00
  20   20   20     F    9   --   7.53223764E+01  9.44746851E+00 -1.80774520E+00  7.31465058E+00
  21   21   21     F    9   --   7.04304961E+01  9.23129757E+00 -1.95522453E+00  7.28568480E+00
  22   22   22     F    9   --   7.24069332E+01  9.25830379E+00 -1.95257321E+00  7.29476641E+00
  23   23   23     F    9   --   7.01533883E+01  9.35014719E+00 -1.85507626E+00  7.33048498E+00
  24   24   24     F    9   --   7.11511209E+01  9.28004830E+00 -1.92817508E+00  7.30327508E+00
  25   25   25     F    9   --   6.64297049E+01  9.26257499E+00 -1.83003829E+00  7.27934911E+00
  26   26   26     F    9   --   7.01933152E+01  9.27844442E+00 -1.91597511E+00  7.30752893E+00
  27   27   27     F    9   --   6.47117454E+01  9.33944214E+00 -1.84471601E+00  7.28886035E+00
  28   28   28     F    9   --   7.03590608E+01  9.28602684E+00 -1.92475303E+00  7.28592610E+00
  29   29   29     F    9   --   7.22818020E+01  9.35002825E+00 -1.92790724E+00  7.28587983E+00
  30   30   30     F    9   --   7.08135151E+01  9.27202518E+00 -1.86977682E+00  7.30417626E+00
  31   31   31     F    9   --   6.95721794E+01  9.27172591E+00 -1.90843374E+00  7.30570349E+00
  32   32   32     F    9   --   7.04834908E+01  9.32462781E+00 -1.73041939E+00  7.31781009E+00
  33   33   33     K    19  --   2.05884338E+02  1.80664221E+01  2.45281181E+00  8.71217779E+00
  34   34   34     K    19  --   2.08721842E+02  1.81426052E+01  2.62133109E+00  8.74445626E+00
  35   35   35     K    19  --   2.16668717E+02  1.82667116E+01  2.72587944E+00  8.77372079E+00
  36   36   36     K    19  --   1.89675356E+02  1.81900133E+01  2.80045312E+00  8.79023250E+00
  37   37   37     K    19  --   2.05954920E+02  1.86236380E+01  2.44111640E+00  8.69548949E+00
  38   38   38     K    19  --   1.87908450E+02  1.87234157E+01  2.57109024E+00  8.72716025E+00
  39   39   39     Rb   37  --   2.50127627E+02  3.87552069E+01  2.53000828E+00  8.66678368E+00
  40   40   40     Rb   37  --   2.38534249E+02  3.58080764E+01  2.37016793E+00  8.63003585E+00
  41   41   41     Rb   37  --   2.28915841E+02  3.53740280E+01  2.73686468E+00  8.72114970E+00
  42   42   42     Rb   37  --   2.20591389E+02  3.52035363E+01  2.60834061E+00  8.67862788E+00
  43   43   43     Rb   37  --   2.35619305E+02  3.52915376E+01  2.64417213E+00  8.70994678E+00
  44   44   44     Rb   37  --   2.38529711E+02  4.28721892E+01  2.49701925E+00  8.64981536E+00
  45   45   45     Au   79  --   1.44639789E+02  8.01714632E+01  2.95168732E-01  1.88650905E+01
  46   46   46     Au   79  --   1.53475930E+02  7.42162348E+01 -3.55440226E-01  1.89295538E+01
  47   47   47     Au   79  --   1.28956660E+02  7.63210695E+01 -2.49451011E-01  1.89575473E+01
  48   48   48     Au   79  --   1.32620017E+02  7.45419582E+01 -1.55466080E-01  1.89634663E+01
  49   49   49     Au   79  --   1.34962946E+02  8.11086957E+01 -2.78113709E-01  1.89209158E+01
  50   50   50     Au   79  --   1.41092863E+02  7.90944450E+01 -2.97738882E-01  1.89509711E+01
  51   51   51     Au   79  --   1.41169233E+02  7.91851302E+01 -2.57682430E-01  1.89453900E+01
  52   52   52     Hg   80  --   1.64127583E+02  7.34925537E+01  1.63595646E+00  1.95650282E+01
  53   53   53     Hg   80  --   1.70576937E+02  8.37262915E+01  1.18728822E+00  1.95322366E+01
  54   54   54     Hg   80  --   1.48383839E+02  7.77512636E+01  1.34862943E+00  1.96210982E+01
  55   55   55     Hg   80  --   1.63094257E+02  8.19921505E+01  1.43399216E+00  1.96423615E+01
  56   56   56     Hg   80  --   1.64050486E+02  7.32916632E+01  1.12242138E+00  1.96172173E+01
  57   57   57     Hg   80  --   1.55396026E+02  7.41770807E+01  1.45532840E+00  1.96520865E+01
  58   58   58     Hg   80  --   1.46704441E+02  7.28769043E+01  1.43251557E+00  1.96405440E+01
  59   59   59     Tl   81  --   2.36947679E+02  7.37570023E+01  1.87561626E+00  1.45554958E+01
  60   60   60     Tl   81  --   1.79845351E+02  7.84110152E+01  4.42275508E+00  1.43398986E+01
  61   61   61     Tl   81  --   1.79896844E+02  7.58324167E+01  4.49502020E+00  1.43258168E+01
  62   62   62     Tl   81  --   2.13965529E+02  8.03524069E+01  2.88495322E+00  1.46185212E+01
  63   63   63     Tl   81  --   1.85522162E+02  7.91845183E+01  3.06359707E+00  1.46347297E+01
  64   64   64     Tl   81  --   1.77612868E+02  8.42378079E+01  3.45351274E+00  1.46090729E+01
------------------------------------------------------------------------------------------------
  Sum                            8.11831755E+03  2.18462150E+03 -7.15659532E-10  6.94999998E+02
```
